# Thermal expansion and heat capacity: Ba5Mg4Br18, polymorph S5

The nominal charges in Ba5Mg4Br18 are Ba +2, Mg +2 and Br -1.

Thermal expansion and heat capacity of polymorph S5, from harmonic phonons in the learned potential
| At 300 K | Value | Error bar | The bar covers |
| --- | --- | --- | --- |
| Volume expansion, first order (10⁻⁶/K) | 71.7 | ±2.6 | supercell, mesh and strain; the two theories |
| Volume expansion, quasi-harmonic over volume (10⁻⁶/K) | 74.0 | ±2.3 | the two theories; the fit's range |
| Grüneisen parameter, αBV/Cv | 1.24 | ±0.04 | supercell, mesh and strain; the two theories |
| Cp (J/(K mol of atoms)) | 24.84 | ±0.05 | supercell, mesh and strain; the expansion's bar |
| Vibrational entropy (J/(K mol of atoms)) | 44.53 | ±0.01 | supercell, mesh and strain |
| Static bulk modulus (GPa) | 22.3 | ±0.1 | supercell, mesh and strain |
| Bulk modulus, quasi-harmonic over volume (GPa) | 20.0 | ±0.1 | the fit's range |
| Cp (J/(g K)) | 0.302 | ±0.001 | supercell, mesh and strain; the expansion's bar |
| Debye temperature of the hot limit, from the mean square frequency (K) | 243 | not calculated | nothing |

Linear expansion of S5 at 300 K, to first order (10⁻⁶/K)
| Run | Along a | Along b | Along c | Least principal value | Middle | Greatest |
| --- | --- | --- | --- | --- | --- | --- |
| Main | 16.1 | 26.3 | 30.0 | 14.7 | 24.3 | 32.7 |
| Repeated with other settings | 21.2 | 22.2 | 30.0 | 18.7 | 22.7 | 31.4 |

Against temperature
| T (K) | Volume expansion, first order (10⁻⁶/K) | Volume expansion, quasi-harmonic over volume (10⁻⁶/K) | Cp, first order (J/(g K)) | Bulk modulus, quasi-harmonic over volume (GPa) |
| --- | --- | --- | --- | --- |
| 100 | 60.1 | 59.6 | 0.241 | 21.4 |
| 200 | 69.4 | 70.3 | 0.288 | 20.7 |
| 300 | 71.7 | 74.0 | 0.302 | 20.0 |
| 400 | 72.5 | 76.3 | 0.309 | 19.3 |
| 600 | 73.1 | 79.6 | 0.318 | 17.9 |

Sources of the error bar on the first-order volume expansion of S5, added in quadrature
| Source | Arithmetic | Change (10⁻⁶/K) |
| --- | --- | --- |
| supercell, mesh and strain | 72.79 − 71.65 | 1.14 |
| the two theories | 73.98 − 71.65 | 2.33 |

Limits and warnings
No bar covers anharmonicity beyond the quasi-harmonic level or the functional's error.
In S5 48% of the rms force at 600 K isn't harmonic, so its values at that temperature and above are rough.
No separate long-range electric term is added to the phonons, so the splitting of longitudinal from transverse optical modes is missing at Γ and rough near it.
Values above room temperature assume that the phase survives.

Wall time and hardware
The relaxation and the phonons at rest, under strain and at each volume, with their tests, in the learned potential, for S5 (54 atoms in the cell): 156 s on one H100 and 20 CPU cores, both shared with up to five other calculations.
